# A search for the first reaction for F1-1: Cs3K4Hg9Au2Cl27

Its self-consistent runs, the preliminary ones and those for corrections included. Energies and band edges depend on the cutoff and k-points, and different programs and functionals share no zero
| Program | Functional | Cutoff (eV) | Cell | Å³/atom | k-points | Energy (eV) | Pressure (GPa) | Largest force (eV/Å) |
| --- | --- | --- | --- | --- | --- | --- | --- | --- |
| VASP | r2scan+rvv10 (spin) | 500 | Cs2Au2Cl6 | 30.196 | 5 | −198.73638 |  | 0.2678 |
| VASP | r2scan+rvv10 | 600 | Cs2Au2Cl6 | 29.588 | 5 | −198.77891 | 0.004 | 0.0011 |
| VASP | r2scan+rvv10 | 600 | Cs2Au2Cl6 | 29.588 | 13 | −198.85734 | −0.043 | 0.1184 |
| VASP | r2scan+rvv10 | 600 | Cs2Au2Cl6 | 29.588 | 12 | −198.86231 | −0.046 | 0.1346 |
| VASP | r2scan+rvv10 (spin) | 500 | Cs9Hg9Cl27 | 33.381 | 3 | −895.74312 |  | 0.1173 |
| VASP | r2scan+rvv10 | 600 | Cs9Hg9Cl27 | 30.975 | 2 | −896.28238 | 0.043 | 0.0135 |
| VASP | r2scan+rvv10 | 600 | Cs9Hg9Cl27 | 30.975 | 6 | −896.29569 | 0.070 | 0.0196 |
| VASP | r2scan+rvv10 (spin) | 500 | Cs1Hg5Cl11 | 29.889 | 6 | −350.19690 |  | 0.0297 |
| VASP | r2scan+rvv10 | 600 | Cs1Hg5Cl11 | 27.801 | 6 | −350.36322 | 0.005 | 0.0137 |
| VASP | r2scan+rvv10 | 600 | Cs1Hg5Cl11 | 27.801 | 16 | −350.36467 | 0.059 | 0.0124 |
| VASP | r2scan+rvv10 (spin) | 500 | K4Hg4Cl12 | 27.496 | 6 | −324.95660 |  | 0.0364 |
| VASP | r2scan+rvv10 | 600 | K4Hg4Cl12 | 26.038 | 4 | −325.11151 | 0.029 | 0.0058 |
| VASP | r2scan+rvv10 | 600 | K4Hg4Cl12 | 26.038 | 16 | −325.11242 | 0.098 | 0.0093 |
| VASP | r2scan+rvv10 | 600 | O1H2 | 650.000 | 1 | −15.06426 | −0.002 | 0.0012 |
| VASP | r2scan+rvv10 | 600 | O1H2 | 650.000 | 1 | −15.06427 | −0.002 | 0.0012 |
| VASP | r2scan+rvv10 (spin) | 500 | H24O12 | 7.553 | 6 | −189.25167 |  | 0.1471 |
| VASP | r2scan+rvv10 | 600 | H24O12 | 7.623 | 6 | −189.36414 | 0.038 | 0.0126 |
| VASP | r2scan+rvv10 | 600 | H24O12 | 7.623 | 16 | −189.36403 | −0.232 | 0.0126 |
| VASP | r2scan+rvv10 (spin) | 500 | H24O12 | 7.799 | 6 | −189.14530 |  | 0.1302 |
| VASP | r2scan+rvv10 | 600 | H24O12 | 7.701 | 6 | −189.29033 | 0.054 | 0.0072 |
| VASP | r2scan+rvv10 | 600 | H24O12 | 7.701 | 18 | −189.29000 | −0.189 | 0.0077 |
| VASP | r2scan+rvv10 (spin) | 500 | H8O4 | 6.227 | 12 | −63.04217 |  | 0.1829 |
| VASP | r2scan+rvv10 | 600 | H8O4 | 6.065 | 12 | −63.09342 | 0.128 | 0.0228 |
| VASP | r2scan+rvv10 | 600 | H8O4 | 6.065 | 40 | −63.09322 | −0.156 | 0.0229 |
| VASP | r2scan+rvv10 (spin) | 500 | Hg2Au4O8 | 13.306 | 6 | −345.71772 |  | 0.0881 |
| VASP | r2scan+rvv10 | 600 | Hg2Au4O8 | 13.019 | 5 | −345.77420 | 0.012 | 0.0092 |
| VASP | r2scan+rvv10 | 600 | Hg2Au4O8 | 13.019 | 21 | −345.78368 | 0.011 | 0.0067 |
| VASP | r2scan+rvv10 (spin) | 500 | H52Cl4O24 | 9.367 | 4 | −421.79931 |  | 0.1964 |
| VASP | r2scan+rvv10 | 600 | H52Cl4O24 | 8.421 | 4 | −422.33234 | 0.020 | 0.0204 |
| VASP | r2scan+rvv10 | 600 | H52Cl4O24 | 8.421 | 13 | −422.33491 | −0.116 | 0.0198 |
| VASP | r2scan+rvv10 (spin) | 500 | Cs2Hg4Cl10 | 31.487 | 6 | −324.31768 |  | 0.0705 |
| VASP | r2scan+rvv10 | 600 | Cs2Hg4Cl10 | 29.067 | 4 | −324.54464 | 0.032 | 0.0276 |
| VASP | r2scan+rvv10 | 600 | Cs2Hg4Cl10 | 29.037 | 5 | −324.55696 | 0.005 | 0.0087 |
| VASP | r2scan+rvv10 | 600 | Cs2Hg4Cl10 | 29.037 | 18 | −324.56315 | 0.065 | 0.0083 |
| VASP | r2scan+rvv10 (spin) | 500 | H36Cl4O16 | 9.256 | 7 | −295.99310 |  | 0.1437 |
| VASP | r2scan+rvv10 | 600 | H36Cl4O16 | 8.601 | 6 | −296.27605 | −0.022 | 0.0115 |
| VASP | r2scan+rvv10 | 600 | H36Cl4O16 | 8.601 | 26 | −296.27695 | −0.146 | 0.0116 |
| VASP | r2scan+rvv10 (spin) | 500 | K1Hg5Cl11 | 28.504 | 6 | −331.78528 |  | 0.0583 |
| VASP | r2scan+rvv10 | 600 | K1Hg5Cl11 | 26.726 | 6 | −331.93546 | 0.022 | 0.0054 |
| VASP | r2scan+rvv10 | 600 | K1Hg5Cl11 | 26.726 | 16 | −331.93671 | 0.098 | 0.0066 |
| VASP | r2scan+rvv10 (spin) | 500 | K8Hg4H8Cl16O4 | 21.583 | 5 | −462.18063 |  | 0.1759 |
| VASP | r2scan+rvv10 | 600 | K8Hg4H8Cl16O4 | 20.491 | 4 | −462.45241 | 0.032 | 0.0147 |
| VASP | r2scan+rvv10 | 600 | K8Hg4H8Cl16O4 | 20.491 | 10 | −462.45083 | 0.074 | 0.0155 |
| VASP | r2scan+rvv10 (spin) | 500 | K4Hg4H8Cl12O4 | 20.887 | 6 | −387.65516 |  | 0.1618 |
| VASP | r2scan+rvv10 | 600 | K4Hg4H8Cl12O4 | 19.304 | 4 | −387.94907 | 0.060 | 0.0188 |
| VASP | r2scan+rvv10 | 600 | K4Hg4H8Cl12O4 | 19.304 | 14 | −387.95046 | 0.101 | 0.0205 |
